# More states and competing phases in DFT: SbWS4F

DFT here is VASP in r²SCAN+rVV10.

SbW2S5F, as DFT relaxed it:
P1; a 6.357, b 8.372, c 21.952, α 92.7, β 97.7, γ 100.9
Sb 0.652 0.815 0.438
Sb 0.968 0.112 0.622
Sb 0.007 0.458 0.449
Sb 0.454 0.283 0.486
Sb 0.320 0.754 0.586
Sb 0.139 0.867 0.355
W 0.394 0.843 0.134
W 0.892 0.843 0.134
W 0.469 0.675 0.846
W 0.302 0.008 0.847
W 0.726 0.176 0.134
W 0.227 0.176 0.134
W 0.802 0.008 0.847
W 0.635 0.342 0.847
W 0.060 0.509 0.134
W 0.560 0.509 0.134
W 0.135 0.342 0.847
W 0.968 0.675 0.847
S 0.412 0.051 0.063
S 0.578 0.717 0.062
S 0.486 0.079 0.207
S 0.654 0.747 0.206
S 0.307 0.926 0.463
S 0.431 0.731 0.337
S 0.488 0.884 0.775
S 0.987 0.883 0.775
S 0.561 0.912 0.919
S 0.061 0.912 0.919
S 0.745 0.384 0.062
S 0.912 0.052 0.062
S 0.819 0.412 0.206
S 0.985 0.079 0.206
S 0.719 0.223 0.422
S 0.230 0.324 0.390
S 0.820 0.217 0.775
S 0.321 0.217 0.775
S 0.895 0.246 0.919
S 0.394 0.245 0.919
S 0.079 0.717 0.062
S 0.246 0.384 0.063
S 0.150 0.746 0.205
S 0.319 0.413 0.207
S 0.867 0.614 0.365
S 0.611 0.599 0.512
S 0.154 0.550 0.774
S 0.655 0.550 0.775
S 0.228 0.579 0.918
S 0.728 0.579 0.919
F 0.964 0.997 0.544
F 0.209 0.902 0.642
F 0.567 0.933 0.590
F 0.236 0.252 0.611
F 0.465 0.667 0.655
F 0.821 0.268 0.579
Sb has 3 or 4 S/F at 1.91–2.91 Å; W has 6 S at 2.40–2.41 Å.

The relaxation of SbW2S5F on the coarser k-mesh, printed by the script:
step    energy/eV  volume/Å³  force/(eV/Å)  pressure/GPa  cycles
   1  -1095.32296   1116.232         0.706         1.269      11
   2  -1095.34997   1131.409        0.7193         0.878      13
   3  -1095.43672   1136.176        0.2257          0.11      25
   4  -1095.44506    1134.54        0.0934         0.027      12
   5  -1095.44697   1134.685        0.0459         0.013      14
   6   -1095.4493   1134.305        0.0455         0.038      15
   7  -1095.44974   1133.775        0.0348         0.047      18

VASP's OSZICAR for SbW2S5F, on the final 4×3×1 k-mesh:
       N       E                     dE             d eps       ncg     rms          rms(c)
DAV:   1    -0.109604202824E+04   -0.10960E+04   -0.17058E+01  7500   0.259E+01    0.860E+01
DAV:   2    -0.109521506699E+04    0.82696E+00   -0.57743E+00  8060   0.180E+01    0.631E+01
DAV:   3    -0.109574635999E+04   -0.53129E+00   -0.31161E+00  7740   0.121E+01    0.975E+00
DAV:   4    -0.109523331190E+04    0.51305E+00   -0.10938E+00  7920   0.681E+00    0.317E+00
DAV:   5    -0.109525883681E+04   -0.25525E-01   -0.42112E-01  8310   0.239E+00    0.439E+00
DAV:   6    -0.109526216036E+04   -0.33235E-02   -0.44090E-02  8200   0.862E-01    0.404E+00
DAV:   7    -0.109526177550E+04    0.38485E-03   -0.22088E-02  7830   0.910E-01    0.230E+00
DAV:   8    -0.109525869012E+04    0.30854E-02   -0.18559E-02  7800   0.785E-01    0.154E+00
DAV:   9    -0.109525693395E+04    0.17562E-02   -0.52106E-03  7920   0.304E-01    0.147E+00
DAV:  10    -0.109525632645E+04    0.60750E-03   -0.10271E-03  7710   0.129E-01    0.113E+00
DAV:  11    -0.109525541151E+04    0.91494E-03   -0.14432E-03  7110   0.171E-01    0.560E-01
DAV:  12    -0.109525521057E+04    0.20093E-03   -0.13188E-03  7480   0.156E-01    0.237E-01
DAV:  13    -0.109525521899E+04   -0.84188E-05   -0.20362E-04  6430   0.584E-02    0.145E-01
DAV:  14    -0.109525520957E+04    0.94231E-05   -0.13992E-05  3480   0.422E-02
   1 F= -.10952552E+04 E0= -.10952552E+04  d E =-.646381E-53

SbWS3F, as DFT relaxed it:
P1; a 5.504, b 12.577, c 14.856, α 94.2, β 100.7, γ 90.0
Sb 0.831 0.698 0.568
Sb 0.429 0.824 0.302
Sb 0.521 0.913 0.666
Sb 0.245 0.533 0.399
Sb 0.551 0.205 0.569
Sb 0.839 0.318 0.301
Sb 0.109 0.406 0.665
Sb 0.966 0.027 0.397
W 0.812 0.866 0.983
W 0.311 0.740 0.983
W 0.811 0.616 0.983
W 0.311 0.991 0.983
W 0.813 0.366 0.984
W 0.312 0.240 0.984
W 0.811 0.116 0.983
W 0.311 0.491 0.984
S 0.924 0.731 0.875
S 0.033 0.000 0.091
S 0.996 0.849 0.322
S 0.425 0.606 0.875
S 0.533 0.875 0.090
S 0.943 0.881 0.632
S 0.925 0.982 0.876
S 0.032 0.750 0.090
S 0.795 0.509 0.344
S 0.435 0.722 0.623
S 0.424 0.856 0.876
S 0.533 0.626 0.091
S 0.926 0.232 0.876
S 0.032 0.500 0.091
S 0.295 0.350 0.336
S 0.425 0.107 0.875
S 0.531 0.376 0.090
S 0.656 0.382 0.645
S 0.925 0.482 0.876
S 0.033 0.250 0.091
S 0.511 0.015 0.344
S 0.149 0.216 0.622
S 0.426 0.356 0.877
S 0.533 0.125 0.091
F 0.957 0.617 0.676
F 0.097 0.453 0.540
F 0.542 0.778 0.427
F 0.264 0.614 0.291
F 0.676 0.120 0.675
F 0.405 0.969 0.546
F 0.841 0.262 0.421
F 0.986 0.111 0.292
Sb has 3 S/F at 1.96–2.50 Å; W has 6 S at 2.39–2.41 Å.

The relaxation of SbWS3F on the coarser k-mesh, printed by the script:
step   energy/eV  volume/Å³  force/(eV/Å)  pressure/GPa  cycles
   1  -888.34917    995.223        0.3729         1.253      13
   2  -888.35742   1010.339        0.3552         0.847      18
   3  -888.44106   1007.698        0.1921         0.444      19
   4  -888.46231   1003.516        0.0547         0.026      18
   5  -888.46159   1005.414        0.0655        -0.039      20
   6  -888.46485   1005.846        0.0222         0.026      15
   7  -888.25154   1005.846        0.0897         0.101      13
   8  -888.24191   1020.761        0.0944        -0.194      21
   9  -888.26492   1007.705        0.0197         0.059      17

VASP's OSZICAR for SbWS3F, on the final 4×2×2 k-mesh:
       N       E                     dE             d eps       ncg     rms          rms(c)
DAV:   1    -0.888197180794E+03   -0.88820E+03   -0.11979E+01 11152   0.203E+01    0.876E+01
DAV:   2    -0.888294214979E+03   -0.97034E-01   -0.17008E+00 12464   0.113E+01    0.574E+01
DAV:   3    -0.888303698681E+03   -0.94837E-02   -0.59150E-01 12584   0.995E+00    0.744E+00
DAV:   4    -0.888272731811E+03    0.30967E-01   -0.29638E-01 12416   0.440E+00    0.102E+00
DAV:   5    -0.888265795080E+03    0.69367E-02   -0.87726E-02 12464   0.188E+00    0.570E-01
DAV:   6    -0.888265493292E+03    0.30179E-03   -0.12336E-02 12296   0.453E-01    0.435E-01
DAV:   7    -0.888265192651E+03    0.30064E-03   -0.17028E-03 11944   0.272E-01    0.346E-01
DAV:   8    -0.888264946482E+03    0.24617E-03   -0.89148E-04 10864   0.226E-01    0.754E-02
DAV:   9    -0.888264955225E+03   -0.87430E-05   -0.45576E-04 10136   0.119E-01    0.536E-02
DAV:  10    -0.888264928984E+03    0.26241E-04   -0.29890E-05  5544   0.823E-02    0.341E-02
DAV:  11    -0.888264916226E+03    0.12758E-04   -0.13348E-04  8008   0.930E-02
   1 F= -.88826492E+03 E0= -.88826492E+03  d E =-.947040E-13

SbS2F, as DFT relaxed it:
P1; a 4.102, b 7.802, c 11.678, α 96.5, β 92.4, γ 96.5
Sb 0.905 0.221 0.838
Sb 0.503 0.637 0.850
Sb 0.077 0.923 0.151
Sb 0.603 0.355 0.236
S 0.378 0.393 0.960
S 0.743 0.799 0.528
S 0.011 0.719 0.392
S 0.448 0.086 0.314
S 0.259 0.114 0.673
S 0.842 0.463 0.721
S 0.067 0.857 0.670
S 0.039 0.456 0.395
F 0.354 0.010 0.032
F 0.895 0.718 0.961
F 0.339 0.728 0.155
F 0.943 0.240 0.140
Sb has 3 S/F at 1.96–2.57 Å; S–S contacts of 2.05–2.08 Å.

The relaxation of SbS2F on the coarser k-mesh, printed by the script:
step   energy/eV  volume/Å³  force/(eV/Å)  pressure/GPa  cycles
   1  -189.51007    366.783        0.5259         1.065      10
   2   -189.5098    374.164        0.5114         0.748      12
   3  -189.54629    369.037        0.0554         0.137      12
   4  -189.54736    368.299        0.0225         0.064      11
   5  -189.54669    368.321        0.0402         0.009      11
   6   -189.5475    368.442        0.0109         0.068      11

VASP's OSZICAR for SbS2F, on the final 6×3×2 k-mesh:
       N       E                     dE             d eps       ncg     rms          rms(c)
DAV:   1    -0.189531772657E+03   -0.18953E+03   -0.38912E+00  6752   0.217E+01    0.211E+00
DAV:   2    -0.189544827736E+03   -0.13055E-01   -0.37280E-01  7168   0.939E+00    0.167E+00
DAV:   3    -0.189551197509E+03   -0.63698E-02   -0.98775E-02  7200   0.467E+00    0.509E-01
DAV:   4    -0.189549848750E+03    0.13488E-02   -0.19190E-02  7120   0.239E+00    0.331E-01
DAV:   5    -0.189549987084E+03   -0.13833E-03   -0.48029E-03  7200   0.588E-01    0.122E-01
DAV:   6    -0.189550079075E+03   -0.91991E-04   -0.92167E-04  7200   0.398E-01    0.106E-01
DAV:   7    -0.189550052212E+03    0.26863E-04   -0.24566E-04  6000   0.134E-01    0.349E-02
DAV:   8    -0.189550044140E+03    0.80723E-05   -0.80981E-05  5136   0.166E-01    0.164E-02
DAV:   9    -0.189550044001E+03    0.13864E-06   -0.23945E-05  4296   0.547E-02
   1 F= -.18955004E+03 E0= -.18955004E+03  d E =-.162502E-29

WS2F2, as DFT relaxed it:
P1; a 6.030, b 6.130, c 6.309, α 94.0, β 114.8, γ 114.2
W 0.227 0.057 0.043
W 0.701 0.965 0.937
S 0.105 0.079 0.366
S 0.438 0.678 0.602
S 0.915 0.731 0.131
S 0.009 0.268 0.849
F 0.061 0.800 0.755
F 0.561 0.329 0.296
F 0.515 0.187 0.903
F 0.492 0.889 0.134
W has 5 or 7 S/F at 1.88–2.45 Å, not counting longer bonds; S–S contacts of 2.05 Å; W–W contacts of 2.75 Å.

The relaxation of WS2F2 on the coarser k-mesh, printed by the script:
step   energy/eV  volume/Å³  force/(eV/Å)  pressure/GPa  cycles
   1  -164.43145    185.247        0.2252         0.441      18
   2  -164.42719    188.972        0.2592         0.095      12
   3  -164.43717    185.041        0.0717         0.057      12
   4  -164.43786     184.57         0.027         0.065      11
   5  -164.43827    184.769        0.0192         0.068      14

VASP's OSZICAR for WS2F2, on the final 5×5×4 k-mesh:
       N       E                     dE             d eps       ncg     rms          rms(c)
DAV:   1    -0.165727983114E+03   -0.16573E+03   -0.33425E+00  7143   0.173E+01    0.546E+01
DAV:   2    -0.164723869406E+03    0.10041E+01   -0.15218E+00  7377   0.102E+01    0.292E+01
DAV:   3    -0.165066498328E+03   -0.34263E+00   -0.97380E-01  7556   0.909E+00    0.187E+01
DAV:   4    -0.164392209643E+03    0.67429E+00   -0.36049E-01  6706   0.537E+00    0.144E+00
DAV:   5    -0.164439153898E+03   -0.46944E-01   -0.11469E-01  7068   0.183E+00    0.154E+00
DAV:   6    -0.164440057518E+03   -0.90362E-03   -0.10133E-02  9103   0.604E-01    0.205E+00
DAV:   7    -0.164439809529E+03    0.24799E-03   -0.42101E-04  7796   0.173E-01    0.230E+00
DAV:   8    -0.164440163205E+03   -0.35368E-03   -0.10639E-03  7872   0.213E-01    0.437E+00
DAV:   9    -0.164444615439E+03   -0.44522E-02   -0.88650E-03  8260   0.699E-01    0.954E+00
DAV:  10    -0.164440619624E+03    0.39958E-02   -0.32249E-03  7119   0.384E-01    0.635E+00
DAV:  11    -0.164438177139E+03    0.24425E-02   -0.10224E-02  7956   0.673E-01    0.128E+00
DAV:  12    -0.164438318948E+03   -0.14181E-03   -0.18752E-03  7773   0.225E-01    0.129E-01
DAV:  13    -0.164438378755E+03   -0.59807E-04   -0.35439E-04  8404   0.124E-01    0.729E-01
DAV:  14    -0.164438345511E+03    0.33244E-04   -0.55359E-05  7294   0.488E-02    0.415E-01
DAV:  15    -0.164438338649E+03    0.68616E-05   -0.11029E-04  8004   0.851E-02    0.105E-01
DAV:  16    -0.164438340876E+03   -0.22272E-05   -0.11940E-05  5364   0.219E-02
   1 F= -.16443834E+03 E0= -.16443834E+03  d E =-.737310E-11

SbSF, as DFT relaxed it:
P21/c; a 4.331, b 8.152, c 6.727, α 90.0, β 90.1, γ 90.0
Sb 4e 0.583 0.131 0.244
S 4e 0.245 0.177 0.535
F 4e 0.710 0.456 0.351
Sb has 3 S/F at 2.01–2.56 Å.

The relaxation of SbSF on the coarser k-mesh, printed by the script:
step   energy/eV  volume/Å³  force/(eV/Å)  pressure/GPa  cycles
   1  -159.09522    241.196        0.3141         1.566      11
   2  -159.09485    236.403        0.3237         2.053      11
   3  -159.12066    242.362        0.0989        -0.156      13
   4  -159.13366    239.735        0.0471        -0.161      12
   5  -159.13522    239.022        0.0147         0.117      11
   6  -159.13553    238.578         0.013         0.068      12
   7  -159.13498    237.497        0.0114         0.091      12

VASP's OSZICAR for SbSF, on the final 5×4×3 k-mesh:
       N       E                     dE             d eps       ncg     rms          rms(c)
DAV:   1    -0.159143603203E+03   -0.15914E+03   -0.29813E+00  6040   0.243E+01    0.200E+00
DAV:   2    -0.159125587683E+03    0.18016E-01   -0.42063E-01  6464   0.142E+01    0.132E+00
DAV:   3    -0.159134648838E+03   -0.90612E-02   -0.10955E-01  6512   0.418E+00    0.903E-01
DAV:   4    -0.159136340087E+03   -0.16912E-02   -0.23641E-02  6344   0.335E+00    0.515E-01
DAV:   5    -0.159134820345E+03    0.15197E-02   -0.62952E-03  6512   0.210E+00    0.158E-01
DAV:   6    -0.159135195611E+03   -0.37527E-03   -0.19136E-03  6360   0.370E-01    0.113E-01
DAV:   7    -0.159135210233E+03   -0.14621E-04   -0.13982E-04  5928   0.126E-01    0.112E-01
DAV:   8    -0.159135194988E+03    0.15245E-04   -0.36739E-06  2976   0.586E-02    0.105E-01
DAV:   9    -0.159135088594E+03    0.10639E-03   -0.26276E-04  4904   0.318E-01    0.255E-02
DAV:  10    -0.159135094496E+03   -0.59018E-05   -0.90073E-05  4800   0.641E-02    0.298E-02
DAV:  11    -0.159135096043E+03   -0.15469E-05   -0.18425E-06  2768   0.499E-02
   1 F= -.15913510E+03 E0= -.15913510E+03  d E =-.242341E-11

SbWS2F3, as DFT relaxed it:
P1; a 5.441, b 6.337, c 14.400, α 88.4, β 83.2, γ 89.6
Sb 0.912 0.400 0.151
Sb 0.421 0.453 0.894
Sb 0.940 0.954 0.848
Sb 0.432 0.900 0.106
W 0.085 0.429 0.501
W 0.086 0.928 0.502
W 0.584 0.179 0.502
W 0.585 0.679 0.502
S 0.885 0.673 0.611
S 0.953 0.686 0.392
S 0.453 0.436 0.392
S 0.384 0.422 0.611
S 0.454 0.936 0.393
S 0.385 0.923 0.612
S 0.885 0.173 0.611
S 0.953 0.185 0.392
F 0.217 0.613 0.813
F 0.116 0.222 0.064
F 0.215 0.607 0.116
F 0.623 0.167 0.147
F 0.776 0.517 0.043
F 0.070 0.849 0.959
F 0.657 0.399 0.788
F 0.626 0.745 0.191
F 0.736 0.144 0.931
F 0.238 0.191 0.851
F 0.638 0.756 0.885
F 0.192 0.971 0.208
Sb has 4 F at 1.91–2.25 Å; W has 6 S at 2.39–2.41 Å.

The relaxation of SbWS2F3 on the coarser k-mesh, printed by the script:
step   energy/eV  volume/Å³  force/(eV/Å)  pressure/GPa  cycles
   1   -460.3074    494.837           0.7         1.473      13
   2  -460.28919     504.46        0.8112         1.031      13
   3  -460.35856    497.604        0.3265        -0.218      14
   4   -460.3689    494.127        0.1212        -0.067      14
   5  -460.37243    493.414         0.087         0.125      12
   6  -460.37495    494.659        0.1119         0.039      13
   7  -460.37659    494.015         0.048        -0.004      18
   8  -460.37669     492.95        0.0433        -0.024      15
   9  -460.37682    492.304        0.0328             0      15
  10  -460.37592    490.458        0.0714         0.159      12
  11  -460.37684    491.778        0.0616         0.168      17
  12  -460.37686    492.575        0.0602         0.053      15
  13  -460.37734    492.824        0.0266         0.056      16

VASP's OSZICAR for SbWS2F3, on the final 4×4×2 k-mesh:
       N       E                     dE             d eps       ncg     rms          rms(c)
DAV:   1    -0.460468793554E+03   -0.46047E+03   -0.72589E+00 11304   0.224E+01    0.633E+01
DAV:   2    -0.460315863487E+03    0.15293E+00   -0.10439E+00 12336   0.816E+00    0.403E+01
DAV:   3    -0.460350379951E+03   -0.34516E-01   -0.31670E-01 12104   0.659E+00    0.145E+00
DAV:   4    -0.460312515803E+03    0.37864E-01   -0.13703E-01 12336   0.295E+00    0.679E-01
DAV:   5    -0.460311566948E+03    0.94886E-03   -0.27683E-02 12224   0.111E+00    0.614E-01
DAV:   6    -0.460311000728E+03    0.56622E-03   -0.34959E-03 12224   0.432E-01    0.350E-01
DAV:   7    -0.460310469564E+03    0.53116E-03   -0.77530E-04 10680   0.264E-01    0.134E-01
DAV:   8    -0.460310263728E+03    0.20584E-03   -0.56114E-04 11320   0.187E-01    0.312E-02
DAV:   9    -0.460310228875E+03    0.34854E-04   -0.22270E-04  9656   0.820E-02    0.314E-02
DAV:  10    -0.460310198226E+03    0.30648E-04   -0.33438E-05  6216   0.602E-02    0.160E-02
DAV:  11    -0.460310186925E+03    0.11301E-04   -0.66198E-05  7672   0.737E-02    0.918E-03
DAV:  12    -0.460310186860E+03    0.65636E-07   -0.27685E-05  6512   0.612E-02
   1 F= -.46031019E+03 E0= -.46031019E+03  d E =-.335719E-56
